# Inelastic neutron scattering: Os5Pd3, polymorph S5

Os5Pd3 is treated as an alloy, with no charges.

Inelastic neutron scattering of polymorph S5: peaks of a powder's coherent one-phonon spectrum at 20 K, from the learned potential's phonons, averaged over Q from 2 to 10 1/Å
A peak is a bin, 0.39 meV wide, that stands over three combined standard errors above the dip between it and any higher one. The search starts after the first bin that lies wholly above 0.1 THz, and at most the ten highest are listed.
| Energy (meV) | THz | S (fm² per meV and atom) | Standard error of S over ten batches of directions |
| --- | --- | --- | --- |
| 17.6 | 4.27 | 0.1835 | ±0.0065 |
| 19.6 | 4.73 | 0.1541 | ±0.0039 |
| 21.1 | 5.11 | 0.1480 | ±0.0066 |
| 23.1 | 5.58 | 0.1338 | ±0.0044 |
| 24.2 | 5.86 | 0.0972 | ±0.0026 |
| 26.2 | 6.33 | 0.1347 | ±0.0062 |

Limits and warnings
The bars cover the sampling alone. Incoherent scattering, absorption, scattering by several phonons and the modes' widths are left out, as is which Q and E an instrument can reach.

Wall time and hardware
The phonons, the pair distributions and the neutron spectra together, in the learned potential, for S5 (16 atoms in the cell): 37 s on one H100 and 20 CPU cores, both shared with up to five other calculations.
